# Phonons of S1 in DFT: RbMgAuBr4

Calculated with VASP (r²SCAN+rVV10) and phonopy.

## The displacements

| Run | Atom | Displacement (Å) | Energy above the undisplaced cell (meV) | Restoring force over displacement (eV/Å²) | Electronic steps |
| --- | --- | --- | --- | --- | --- |
| 1 | Mg 1 | 0.0164 0.0114 0.0000 | 0.60 | 3.026 | 22 |
| 2 | Mg 1 | −0.0164 0.0114 −0.0000 | 0.79 | 3.944 | 18 |
| 3 | Mg 1 | −0.0054 0.0000 0.0193 | 1.01 | 4.994 | 18 |
| 4 | Mg 5 | 0.0164 0.0114 0.0000 | 0.68 | 3.330 | 28 |
| 5 | Mg 5 | −0.0164 0.0114 −0.0000 | 0.92 | 4.555 | 22 |
| 6 | Mg 5 | −0.0054 0.0000 0.0193 | 0.95 | 4.895 | 28 |
| 7 | Br 9 | 0.0164 0.0114 0.0000 | 0.18 | 1.861 | 14 |
| 8 | Br 9 | −0.0164 0.0114 −0.0000 | 1.30 | 5.563 | 27 |
| 9 | Br 9 | −0.0054 0.0000 0.0193 | 1.42 | 6.271 | 28 |
| 10 | Br 13 | 0.0164 0.0114 0.0000 | 0.44 | 2.480 | 40 |
| 11 | Br 13 | −0.0164 0.0114 −0.0000 | 1.44 | 7.591 | 19 |
| 12 | Br 13 | −0.0054 0.0000 0.0193 | 0.91 | 4.589 | 19 |
| 13 | Br 17 | 0.0164 0.0114 0.0000 | 1.57 | 6.664 | 18 |
| 14 | Br 17 | −0.0164 0.0114 −0.0000 | 0.41 | 2.987 | 18 |
| 15 | Br 17 | −0.0054 0.0000 0.0193 | 0.70 | 3.704 | 17 |
| 16 | Br 21 | 0.0164 0.0114 0.0000 | 0.99 | 5.090 | 19 |
| 17 | Br 21 | −0.0164 0.0114 −0.0000 | 0.44 | 2.034 | 18 |
| 18 | Br 21 | −0.0054 0.0000 0.0193 | 0.95 | 4.185 | 19 |
| 19 | Br 25 | 0.0164 0.0114 0.0000 | 0.91 | 4.362 | 19 |
| 20 | Br 25 | −0.0164 0.0114 −0.0000 | 0.80 | 4.295 | 18 |
| 21 | Br 25 | −0.0054 0.0000 0.0193 | 0.31 | 1.900 | 18 |
| 22 | Br 29 | 0.0164 0.0114 0.0000 | 0.85 | 5.069 | 19 |
| 23 | Br 29 | −0.0164 0.0114 −0.0000 | 0.97 | 4.175 | 22 |
| 24 | Br 29 | −0.0054 0.0000 0.0193 | 0.62 | 2.366 | 40 |
| 25 | Br 33 | 0.0164 0.0114 0.0000 | 0.25 | 1.640 | 19 |
| 26 | Br 33 | −0.0164 0.0114 −0.0000 | 0.90 | 4.161 | 40 |
| 27 | Br 33 | −0.0054 0.0000 0.0193 | 0.92 | 4.802 | 32 |
| 28 | Br 37 | 0.0164 0.0114 0.0000 | 0.37 | 1.721 | 18 |
| 29 | Br 37 | −0.0164 0.0114 −0.0000 | 0.81 | 4.110 | 18 |
| 30 | Br 37 | −0.0054 0.0000 0.0193 | 0.97 | 4.875 | 30 |
| 31 | Rb 41 | 0.0164 0.0114 0.0000 | 0.44 | 2.198 | 19 |
| 32 | Rb 41 | −0.0164 0.0114 −0.0000 | 0.35 | 1.613 | 40 |
| 33 | Rb 41 | −0.0054 0.0000 0.0193 | 0.25 | 1.290 | 40 |
| 34 | Rb 45 | 0.0164 0.0114 0.0000 | 0.20 | 1.432 | 23 |
| 35 | Rb 45 | −0.0164 0.0114 −0.0000 | 0.22 | 1.061 | 18 |
| 36 | Rb 45 | −0.0054 0.0000 0.0193 | 0.36 | 1.493 | 18 |
| 37 | Au 49 | 0.0164 0.0114 0.0000 | 1.46 | 7.118 | 22 |
| 38 | Au 49 | −0.0164 0.0114 −0.0000 | 0.74 | 3.045 | 17 |
| 39 | Au 49 | −0.0054 0.0000 0.0193 | 1.23 | 6.535 | 16 |
| 40 | Au 53 | 0.0164 0.0114 0.0000 | 2.22 | 11.106 | 21 |
| 41 | Au 53 | −0.0164 0.0114 −0.0000 | 0.95 | 4.242 | 23 |
| 42 | Au 53 | −0.0054 0.0000 0.0193 | 1.05 | 4.746 | 15 |
| 43 | Mg 1 | −0.0164 −0.0114 −0.0000 | 0.56 | 2.984 | 23 |
| 44 | Mg 1 | 0.0164 −0.0114 0.0000 | 0.81 | 3.995 | 21 |
| 45 | Mg 1 | 0.0054 0.0000 −0.0193 | 1.01 | 5.032 | 21 |
| 46 | Mg 5 | −0.0164 −0.0114 −0.0000 | 0.67 | 3.389 | 21 |
| 47 | Mg 5 | 0.0164 −0.0114 0.0000 | 0.90 | 4.536 | 18 |
| 48 | Mg 5 | 0.0054 0.0000 −0.0193 | 0.99 | 4.779 | 25 |
| 49 | Br 9 | −0.0164 −0.0114 −0.0000 | 0.56 | 1.819 | 19 |
| 50 | Br 9 | 0.0164 −0.0114 0.0000 | 0.96 | 5.647 | 26 |
| 51 | Br 9 | 0.0054 0.0000 −0.0193 | 1.10 | 6.363 | 25 |
| 52 | Br 13 | −0.0164 −0.0114 −0.0000 | 0.54 | 2.519 | 46 |
| 53 | Br 13 | 0.0164 −0.0114 0.0000 | 1.54 | 7.235 | 25 |
| 54 | Br 13 | 0.0054 0.0000 −0.0193 | 0.88 | 4.324 | 18 |
| 55 | Br 17 | −0.0164 −0.0114 −0.0000 | 1.19 | 7.001 | 17 |
| 56 | Br 17 | 0.0164 −0.0114 0.0000 | 0.81 | 3.034 | 16 |
| 57 | Br 17 | 0.0054 0.0000 −0.0193 | 0.79 | 3.681 | 18 |
| 58 | Br 21 | −0.0164 −0.0114 −0.0000 | 1.03 | 5.015 | 25 |
| 59 | Br 21 | 0.0164 −0.0114 0.0000 | 0.39 | 2.088 | 18 |
| 60 | Br 21 | 0.0054 0.0000 −0.0193 | 0.72 | 4.142 | 22 |
| 61 | Br 25 | −0.0164 −0.0114 −0.0000 | 0.83 | 4.303 | 20 |
| 62 | Br 25 | 0.0164 −0.0114 0.0000 | 0.88 | 4.113 | 18 |
| 63 | Br 25 | 0.0054 0.0000 −0.0193 | 0.46 | 1.934 | 20 |
| 64 | Br 29 | −0.0164 −0.0114 −0.0000 | 1.18 | 5.064 | 25 |
| 65 | Br 29 | 0.0164 −0.0114 0.0000 | 0.74 | 4.328 | 21 |
| 66 | Br 29 | 0.0054 0.0000 −0.0193 | 0.29 | 2.146 | 40 |
| 67 | Br 33 | −0.0164 −0.0114 −0.0000 | 0.42 | 1.654 | 18 |
| 68 | Br 33 | 0.0164 −0.0114 0.0000 | 0.80 | 4.289 | 40 |
| 69 | Br 33 | 0.0054 0.0000 −0.0193 | 0.92 | 4.492 | 17 |
| 70 | Br 37 | −0.0164 −0.0114 −0.0000 | 0.32 | 1.688 | 18 |
| 71 | Br 37 | 0.0164 −0.0114 0.0000 | 0.82 | 4.009 | 19 |
| 72 | Br 37 | 0.0054 0.0000 −0.0193 | 0.91 | 5.106 | 50 |
| 73 | Rb 41 | −0.0164 −0.0114 −0.0000 | 0.42 | 2.136 | 18 |
| 74 | Rb 41 | 0.0164 −0.0114 0.0000 | 0.31 | 1.628 | 41 |
| 75 | Rb 41 | 0.0054 0.0000 −0.0193 | 0.29 | 1.297 | 40 |
| 76 | Rb 45 | −0.0164 −0.0114 −0.0000 | 0.36 | 1.420 | 19 |
| 77 | Rb 45 | 0.0164 −0.0114 0.0000 | 0.21 | 1.052 | 18 |
| 78 | Rb 45 | 0.0054 0.0000 −0.0193 | 0.26 | 1.631 | 18 |
| 79 | Au 49 | −0.0164 −0.0114 −0.0000 | 1.43 | 7.290 | 16 |
| 80 | Au 49 | 0.0164 −0.0114 0.0000 | 0.51 | 3.126 | 20 |
| 81 | Au 49 | 0.0054 0.0000 −0.0193 | 1.34 | 6.373 | 20 |
| 82 | Au 53 | −0.0164 −0.0114 −0.0000 | 2.20 | 11.018 | 20 |
| 83 | Au 53 | 0.0164 −0.0114 0.0000 | 0.76 | 4.335 | 20 |
| 84 | Au 53 | 0.0054 0.0000 −0.0193 | 0.90 | 5.013 | 16 |

## The run that the report quotes

```
DAV:  15    -0.104639757338E+04   -0.98764E-07   -0.35418E-05   832   0.182E-02    0.294E-01
DAV:  16    -0.104639759842E+04   -0.25042E-04   -0.97153E-05   848   0.341E-02    0.711E-02
DAV:  17    -0.104639758592E+04    0.12496E-04   -0.34972E-05   904   0.198E-02    0.780E-02
DAV:  18    -0.104639757837E+04    0.75505E-05   -0.42632E-06   472   0.121E-02    0.807E-02
DAV:  19    -0.104639758057E+04   -0.21968E-05   -0.14615E-06   368   0.953E-03    0.809E-02
DAV:  20    -0.104639757472E+04    0.58526E-05   -0.15469E-06   368   0.141E-02    0.921E-02
DAV:  21    -0.104639757495E+04   -0.23233E-06   -0.17398E-06   360   0.112E-02
   1 F= -.10463976E+04 E0= -.10463976E+04  d E =-.191606E-89
```

```
  FREE ENERGIE OF THE ION-ELECTRON SYSTEM (eV)
  ---------------------------------------------------
  free  energy   TOTEN  =     -1046.39757495 eV

  energy  without entropy=    -1046.39757495  energy(sigma->0) =    -1046.39757495
 POSITION                                       TOTAL-FORCE (eV/Angst)
 -----------------------------------------------------------------------------------
     -3.17434      8.69915      0.56059        -0.000242      0.000178     -0.000211
      6.58395      8.69915      0.56538         0.000749      0.000970      0.000852
     -0.37061      5.29730     12.06002         0.000162      0.001063     -0.000972
    -10.12890      5.29730     12.05523        -0.000438      0.001129     -0.000063
     -5.25713     12.23158     11.96900         0.000857     -0.000394      0.002443
     -5.25713      5.42787     11.96900         0.000676     -0.002527      0.001129
      1.71218      2.02601      0.65161        -0.004237     -0.005181      0.004751
      1.71218      8.82972      0.65161        -0.000041     -0.000891     -0.000885
     -3.49466      9.90436      2.89866         0.011481      0.001514     -0.007348
     -3.49466      3.10064      2.89866         0.010944      0.000935     -0.007493
     -0.05029      6.50250      9.72195        -0.011019      0.001105      0.007523
     -9.80859      6.50250      9.71716        -0.011149      0.000818      0.007588
     -4.48093     11.39204      9.51173         0.000116      0.004917      0.000214
     -4.48093      4.58833      9.51173         0.000347      0.005985      0.001980
     -8.82231      7.99019      3.10409         0.095518      0.055834      0.067686
      0.93598      7.99019      3.10888        -0.000347      0.005677     -0.001563
     -5.45577      9.58200      6.19060         0.093332      0.049783      0.088251
     -5.45577      2.77829      6.19060        -0.012509     -0.001047     -0.000921
      1.91082      6.18015      6.43000         0.012935     -0.001204      0.001031
     -7.84747      6.18015      6.42522         0.013211      0.002681     -0.001981
     -1.03998      2.84686      6.69928         0.001681      0.000093     -0.005316
     -1.03998      9.65057      6.69928         0.001197     -0.000775     -0.005519
      7.25333      6.24871      5.92612        -0.002011     -0.000734      0.005766
     -2.50497      6.24871      5.92133        -0.001940      0.000167      0.005606
     -5.68720      7.52023      0.74844        -0.000979      0.001391      0.002159
      4.07109      7.52023      0.75323        -0.002324      0.000756      0.002127
      2.14225      4.11837     11.87217         0.002130      0.000944     -0.002308
     -7.61604      4.11837     11.86738         0.001904      0.001077     -0.002484
     -2.76521      6.58712     12.15751         0.008765      0.001839     -0.004252
    -12.52351      6.58712     12.15272         0.008301      0.000337     -0.006319
     -0.77974      9.98898      0.46310        -0.008932      0.001560      0.004279
     -0.77974      3.18527      0.46310        -0.009622      0.003125      0.003274
     -6.19365      7.60348     10.85791         0.004235      0.001844      0.002078
      3.56465      7.60348     10.86270         0.004085      0.001141      0.001760
      2.64870      4.20163      1.76270        -0.003582      0.002365     -0.001334
      2.64870     11.00534      1.76270        -0.004105      0.000983     -0.002649
      7.48187      6.49355      1.65961        -0.001533     -0.001004     -0.000762
     -2.27642      6.49355      1.65482        -0.000991     -0.000302     -0.000283
     -1.26853      3.09169     10.96579         0.001274     -0.000426      0.000484
     -1.26853      9.89540     10.96579         0.000799     -0.001138      0.000129
      4.42965      5.76298      4.09598         0.001115      0.000730     -0.000514
     -5.32864      5.76298      4.09119        -0.001509     -0.001798     -0.000271
     -7.97460      9.16483      8.52463        -0.002225     -0.002461     -0.000122
      1.78369      9.16483      8.52942        -0.000542     -0.000973     -0.000166
     -3.25247      7.98964      8.82360         0.003128      0.001784     -0.000020
     -3.25247      1.18593      8.82360         0.002275      0.003108     -0.000987
     -0.29248      4.58779      3.79701        -0.001542      0.001086      0.001373
     -0.29248     11.39150      3.79701        -0.000977      0.004363      0.001062
     -0.63480      4.75765      8.12603         0.004211     -0.005491      0.001355
     -0.63480     11.56137      8.12603         0.004773     -0.004518      0.001489
     -2.91015      8.15951      4.49458        -0.003360     -0.006014     -0.002214
     -2.91015      1.35580      4.49458        -0.004494     -0.004977     -0.001680
     -7.10996      8.84986      4.62553        -0.196648     -0.106688     -0.158599
      2.63193      8.83843      4.63031         0.002198     -0.004620     -0.000939
      3.58141      5.43657      7.99509        -0.002557     -0.003923      0.001843
     -6.17688      5.43657      7.99030        -0.002547     -0.004195     -0.000061
 -----------------------------------------------------------------------------------
    total drift:                               -0.001037      0.002946      0.001282
```

## Frequencies at the wave vectors that the supercell holds, in THz

(0.500, 0.500, 0.000): 0.71 0.71 0.76 0.76 0.93 0.93 0.98 0.98 1.10 1.10 1.14 1.14 1.28 1.28 1.39 1.39 1.42 1.42 1.58 1.58 1.66 1.66 1.77 1.77 1.83 1.83 1.84 1.84 2.00 2.00 2.16 2.16 2.24 2.24 2.29 2.29 2.36 2.36 2.44 2.44 2.59 2.59 2.65 2.65 2.76 2.76 2.80 2.80 2.96 2.96 3.05 3.05 3.31 3.31 3.43 3.43 3.53 3.53 3.73 3.73 4.28 4.28 4.39 4.39 5.33 5.33 5.73 5.73 5.84 5.84 5.91 5.91 6.85 6.85 7.08 7.08 7.16 7.16 7.55 7.55 8.01 8.01 8.35 8.35

Further known sources of error: the electrons' incomplete convergence.
